# Tests for magnetic moments: Ba2AuF7

The nominal charges in Ba2AuF7 are Ba +2, Au +3 and F -1.

Our DFT code, spin-polarised r²SCAN+U with U in eV of Au 3.36, polymorph S5, seeded moments: free atoms (some lines and columns)
Crystal: 20 atoms, lattice volume = 326.260 Å³
Starting moments: Σ|m| = 4 μB on 2 of 20 sites
SCF iter   1: F=-61436.834939 eV  dr2=1.30e2  M=1.062 μB ∫|m|=2.063 μB
SCF iter   2: F=-61522.593496 eV  dr2=3.27e1  M=0.000 μB ∫|m|=0.616 μB
SCF iter  11: F=-61539.292804 eV  dr2=1.81e-3  M=0.000 μB ∫|m|=0.039 μB
SCF iter  21: F=-61539.293605 eV  dr2=1.21e-10  M=0.000 μB ∫|m|=0.000 μB
SCF converged after 21 iterations
Magnetization: 0.0000 μB (88.0000 up, 88.0000 down)
Absolute magnetization: 0.0000 μB (∫|ρ↑−ρ↓|, with the PAW one-centre terms)
E sigma→0 (E₀):  -61539.293605 eV

Our DFT code, spin-polarised r²SCAN+U with U in eV of Au 3.36, polymorph S5, seeded moments: nominal charges (some lines and columns)
Crystal: 20 atoms, lattice volume = 326.260 Å³
Starting moments: Σ|m| = 3.8 μB on 2 of 20 sites
SCF iter   1: dr2=1.52e2  M=2.255 μB ∫|m|=2.757 μB
SCF iter   2: dr2=4.23e1  M=0.627 μB ∫|m|=1.562 μB
SCF iter  13: F=-61539.212762 eV  dr2=1.45e-1  M=0.000 μB ∫|m|=0.245 μB
SCF iter  25: F=-61539.293605 eV  dr2=4.52e-10  M=0.000 μB ∫|m|=0.000 μB
SCF converged after 25 iterations
Magnetization: 0.0000 μB (88.0000 up, 88.0000 down)
Absolute magnetization: 0.0000 μB (∫|ρ↑−ρ↓|, with the PAW one-centre terms)
E sigma→0 (E₀):  -61539.293605 eV

Our DFT code, spin-polarised r²SCAN+U with U in eV of Au 3.36, polymorph S5, a start without moments: last state (some lines and columns)
Crystal: 20 atoms, lattice volume = 326.260 Å³
SCF iter   1: dr2=1.01e2  M=-0.000 μB ∫|m|=0.000 μB
SCF iter   2: dr2=3.50e1  M=0.000 μB ∫|m|=0.000 μB
SCF iter   7: dr2=3.84e-2  M=0.000 μB ∫|m|=0.000 μB
SCF iter  12: F=-61539.293603 eV  dr2=5.14e-6  M=0.000 μB ∫|m|=0.000 μB
SCF converged after 12 iterations
Magnetization: 0.0000 μB (88.0000 up, 88.0000 down)
Absolute magnetization: 0.0000 μB (∫|ρ↑−ρ↓|, with the PAW one-centre terms)
E sigma→0 (E₀):  -61539.293603 eV

Our DFT code, spin-polarised r²SCAN+U with U in eV of Au 3.37, polymorph S19, seeded moments: free atoms (some lines and columns)
Crystal: 30 atoms, lattice volume = 492.219 Å³
Starting moments: Σ|m| = 6 μB on 3 of 30 sites
SCF iter   1: F=-92112.686921 eV  dr2=2.41e2  M=2.806 μB ∫|m|=3.565 μB
SCF iter   2: F=-92284.338590 eV  dr2=4.85e1  M=0.000 μB ∫|m|=0.932 μB
SCF iter  11: F=-92308.824853 eV  dr2=2.73e-3  M=0.000 μB ∫|m|=0.050 μB
SCF iter  21: F=-92308.826033 eV  dr2=2.03e-10  M=0.000 μB ∫|m|=0.000 μB
SCF converged after 21 iterations
Magnetization: 0.0000 μB (132.0000 up, 132.0000 down)
Absolute magnetization: 0.0000 μB (∫|ρ↑−ρ↓|, with the PAW one-centre terms)
E sigma→0 (E₀):  -92308.826033 eV

Our DFT code, spin-polarised r²SCAN+U with U in eV of Au 3.37, polymorph S19, seeded moments: nominal charges (some lines and columns)
Crystal: 30 atoms, lattice volume = 492.219 Å³
Starting moments: Σ|m| = 5.7 μB on 3 of 30 sites
SCF iter   1: dr2=2.45e2  M=3.349 μB ∫|m|=4.174 μB
SCF iter   2: dr2=5.47e1  M=0.653 μB ∫|m|=2.163 μB
SCF iter  14: F=-92308.774875 eV  dr2=1.01e-1  M=0.000 μB ∫|m|=0.072 μB
SCF iter  26: F=-92308.826033 eV  dr2=3.49e-10  M=0.000 μB ∫|m|=0.000 μB
SCF converged after 26 iterations
Magnetization: 0.0000 μB (132.0000 up, 132.0000 down)
Absolute magnetization: 0.0000 μB (∫|ρ↑−ρ↓|, with the PAW one-centre terms)
E sigma→0 (E₀):  -92308.826033 eV

Our DFT code, spin-polarised r²SCAN+U with U in eV of Au 3.37, polymorph S19, a start without moments: last state (some lines and columns)
Crystal: 30 atoms, lattice volume = 492.219 Å³
SCF iter   1: dr2=1.74e2  M=0.000 μB ∫|m|=0.000 μB
SCF iter   2: dr2=5.29e1  M=0.000 μB ∫|m|=0.000 μB
SCF iter   7: dr2=9.70e-2  M=0.000 μB ∫|m|=0.000 μB
SCF iter  12: F=-92308.826025 eV  dr2=2.94e-5  M=0.000 μB ∫|m|=0.000 μB
SCF converged after 12 iterations
Magnetization: 0.0000 μB (132.0000 up, 132.0000 down)
Absolute magnetization: 0.0000 μB (∫|ρ↑−ρ↓|)
E sigma→0 (E₀):  -92308.826025 eV

Our DFT code, spin-polarised r²SCAN+U with U in eV of Au 3.36, polymorph S2, seeded moments: free atoms (some lines and columns)
Crystal: 20 atoms, lattice volume = 324.145 Å³
Starting moments: Σ|m| = 4 μB on 2 of 20 sites
SCF iter   1: F=-61495.789813 eV  dr2=6.97e1  M=0.000 μB ∫|m|=0.767 μB
SCF iter   2: F=-61527.809878 eV  dr2=2.41e1  M=0.000 μB ∫|m|=0.584 μB
SCF iter  10: F=-61539.408854 eV  dr2=1.26e-3  M=0.000 μB ∫|m|=0.080 μB
SCF iter  19: F=-61539.410672 eV  dr2=1.16e-9  M=0.000 μB ∫|m|=0.000 μB
SCF converged after 19 iterations
Magnetization: 0.0000 μB (88.0000 up, 88.0000 down)
Absolute magnetization: 0.0000 μB (∫|ρ↑−ρ↓|, with the PAW one-centre terms)
E sigma→0 (E₀):  -61539.410672 eV

Our DFT code, spin-polarised r²SCAN+U with U in eV of Au 3.36, polymorph S2, seeded moments: nominal charges (some lines and columns)
Crystal: 20 atoms, lattice volume = 324.145 Å³
Starting moments: Σ|m| = 3.8 μB on 2 of 20 sites
SCF iter   1: dr2=7.64e1  M=0.332 μB ∫|m|=1.464 μB
SCF iter   2: dr2=3.44e1  M=0.000 μB ∫|m|=1.239 μB
SCF iter  12: F=-61539.379234 eV  dr2=3.48e-3  M=0.000 μB ∫|m|=0.389 μB
SCF iter  23: F=-61539.410672 eV  dr2=1.57e-10  M=0.000 μB ∫|m|=0.000 μB
SCF converged after 23 iterations
Magnetization: 0.0000 μB (88.0000 up, 88.0000 down)
Absolute magnetization: 0.0000 μB (∫|ρ↑−ρ↓|, with the PAW one-centre terms)
E sigma→0 (E₀):  -61539.410672 eV

Our DFT code, spin-polarised r²SCAN+U with U in eV of Au 3.36, polymorph S2, a start without moments: last state (some lines and columns)
Crystal: 20 atoms, lattice volume = 324.145 Å³
SCF iter   1: dr2=6.87e1  M=0.000 μB ∫|m|=0.000 μB
SCF iter   2: dr2=2.49e1  M=0.000 μB ∫|m|=0.000 μB
SCF iter   6: dr2=1.50e-2  M=0.000 μB ∫|m|=0.000 μB
SCF iter  11: F=-61539.410670 eV  dr2=4.36e-6  M=0.000 μB ∫|m|=0.000 μB
SCF converged after 11 iterations
Magnetization: 0.0000 μB (88.0000 up, 88.0000 down)
Absolute magnetization: 0.0000 μB (∫|ρ↑−ρ↓|)
E sigma→0 (E₀):  -61539.410670 eV

Our DFT code, spin-polarised r²SCAN+U with U in eV of Au 3.36, polymorph S3, seeded moments: free atoms (some lines and columns)
Crystal: 60 atoms, lattice volume = 978.501 Å³
Starting moments: Σ|m| = 12 μB on 6 of 60 sites
SCF iter   1: F=-184486.284396 eV  dr2=2.09e2  M=0.000 μB ∫|m|=2.351 μB
SCF iter   2: F=-184583.331194 eV  dr2=7.21e1  M=0.000 μB ∫|m|=1.754 μB
SCF iter  11: F=-184617.941710 eV  dr2=6.46e-4  M=0.000 μB ∫|m|=0.136 μB
SCF iter  21: F=-184617.943130 eV  dr2=2.21e-10  M=0.000 μB ∫|m|=0.000 μB
SCF converged after 21 iterations
Magnetization: 0.0000 μB (264.0000 up, 264.0000 down)
Absolute magnetization: 0.0000 μB (∫|ρ↑−ρ↓|, with the PAW one-centre terms)
E sigma→0 (E₀):  -184617.943130 eV

Our DFT code, spin-polarised r²SCAN+U with U in eV of Au 3.36, polymorph S3, seeded moments: nominal charges (some lines and columns)
Crystal: 60 atoms, lattice volume = 978.501 Å³
Starting moments: Σ|m| = 11.4 μB on 6 of 60 sites
SCF iter   1: dr2=2.30e2  M=0.986 μB ∫|m|=4.429 μB
SCF iter   2: dr2=9.96e1  M=0.000 μB ∫|m|=3.718 μB
SCF iter  12: F=-184617.870233 eV  dr2=2.05e-2  M=0.000 μB ∫|m|=0.962 μB
SCF iter  23: F=-184617.943130 eV  dr2=1.62e-9  M=0.000 μB ∫|m|=0.000 μB
SCF converged after 23 iterations
Magnetization: 0.0000 μB (264.0000 up, 264.0000 down)
Absolute magnetization: 0.0001 μB (∫|ρ↑−ρ↓|, with the PAW one-centre terms)
E sigma→0 (E₀):  -184617.943130 eV

Our DFT code, spin-polarised r²SCAN+U with U in eV of Au 3.36, polymorph S3, a start without moments: last state (some lines and columns)
Crystal: 60 atoms, lattice volume = 978.501 Å³
SCF iter   1: dr2=2.06e2  M=0.000 μB ∫|m|=0.000 μB
SCF iter   2: dr2=7.43e1  M=0.000 μB ∫|m|=0.000 μB
SCF iter   6: dr2=5.08e-2  M=0.000 μB ∫|m|=0.000 μB
SCF iter  11: F=-184617.943121 eV  dr2=2.32e-5  M=0.000 μB ∫|m|=0.000 μB
SCF converged after 11 iterations
Magnetization: 0.0000 μB (264.0000 up, 264.0000 down)
Absolute magnetization: 0.0000 μB (∫|ρ↑−ρ↓|)
E sigma→0 (E₀):  -184617.943121 eV

Our DFT code, spin-polarised r²SCAN+U with U in eV of Au 3.38, polymorph S4, seeded moments: free atoms (some lines and columns)
Crystal: 60 atoms, lattice volume = 974.478 Å³
Starting moments: Σ|m| = 12 μB on 6 of 60 sites
SCF iter   1: F=-184487.184440 eV  dr2=2.09e2  M=0.000 μB ∫|m|=2.336 μB
SCF iter   2: F=-184583.238191 eV  dr2=7.22e1  M=0.000 μB ∫|m|=1.754 μB
SCF iter  11: F=-184617.929092 eV  dr2=6.41e-4  M=0.000 μB ∫|m|=0.137 μB
SCF iter  21: F=-184617.930531 eV  dr2=2.30e-10  M=0.000 μB ∫|m|=0.000 μB
SCF converged after 21 iterations
Magnetization: 0.0000 μB (264.0000 up, 264.0000 down)
Absolute magnetization: 0.0000 μB (∫|ρ↑−ρ↓|, with the PAW one-centre terms)
E sigma→0 (E₀):  -184617.930531 eV

Our DFT code, spin-polarised r²SCAN+U with U in eV of Au 3.38, polymorph S4, seeded moments: nominal charges (some lines and columns)
Crystal: 60 atoms, lattice volume = 974.478 Å³
Starting moments: Σ|m| = 11.4 μB on 6 of 60 sites
SCF iter   1: dr2=2.30e2  M=0.961 μB ∫|m|=4.498 μB
SCF iter   2: dr2=7.74e1  M=0.974 μB ∫|m|=3.929 μB
SCF iter  13: F=-184617.883621 eV  dr2=9.24e-3  M=0.000 μB ∫|m|=0.816 μB
SCF iter  24: F=-184617.930531 eV  dr2=7.85e-10  M=0.000 μB ∫|m|=0.000 μB
SCF converged after 24 iterations
Magnetization: 0.0000 μB (264.0000 up, 264.0000 down)
Absolute magnetization: 0.0000 μB (∫|ρ↑−ρ↓|, with the PAW one-centre terms)
E sigma→0 (E₀):  -184617.930531 eV

Our DFT code, spin-polarised r²SCAN+U with U in eV of Au 3.38, polymorph S4, a start without moments: last state (some lines and columns)
Crystal: 60 atoms, lattice volume = 974.478 Å³
SCF iter   1: dr2=2.05e2  M=0.000 μB ∫|m|=0.000 μB
SCF iter   2: dr2=7.45e1  M=0.000 μB ∫|m|=0.000 μB
SCF iter   6: dr2=4.92e-2  M=0.000 μB ∫|m|=0.000 μB
SCF iter  11: F=-184617.930521 eV  dr2=2.31e-5  M=0.000 μB ∫|m|=0.000 μB
SCF converged after 11 iterations
Magnetization: 0.0000 μB (264.0000 up, 264.0000 down)
Absolute magnetization: 0.0000 μB (∫|ρ↑−ρ↓|, with the PAW one-centre terms)
E sigma→0 (E₀):  -184617.930521 eV

Our DFT code, spin-polarised r²SCAN+U with U in eV of Au 3.37, polymorph S6, seeded moments: free atoms (some lines and columns)
Crystal: 20 atoms, lattice volume = 325.858 Å³
Starting moments: Σ|m| = 4 μB on 2 of 20 sites
SCF iter   1: F=-61432.193521 eV  dr2=1.35e2  M=1.211 μB ∫|m|=2.153 μB
SCF iter   2: F=-61522.692688 eV  dr2=3.26e1  M=0.000 μB ∫|m|=0.616 μB
SCF iter  11: F=-61539.283428 eV  dr2=1.84e-3  M=0.000 μB ∫|m|=0.038 μB
SCF iter  21: F=-61539.284257 eV  dr2=1.26e-10  M=0.000 μB ∫|m|=0.000 μB
SCF converged after 21 iterations
Magnetization: 0.0000 μB (88.0000 up, 88.0000 down)
Absolute magnetization: 0.0000 μB (∫|ρ↑−ρ↓|, with the PAW one-centre terms)
E sigma→0 (E₀):  -61539.284257 eV

Our DFT code, spin-polarised r²SCAN+U with U in eV of Au 3.37, polymorph S6, seeded moments: nominal charges (some lines and columns)
Crystal: 20 atoms, lattice volume = 325.858 Å³
Starting moments: Σ|m| = 3.8 μB on 2 of 20 sites
SCF iter   1: dr2=1.53e2  M=2.263 μB ∫|m|=2.763 μB
SCF iter   2: dr2=4.31e1  M=0.576 μB ∫|m|=1.529 μB
SCF iter  14: F=-61539.231299 eV  dr2=1.00e-1  M=0.000 μB ∫|m|=0.094 μB
SCF iter  27: F=-61539.284257 eV  dr2=3.68e-11  M=0.000 μB ∫|m|=0.000 μB
SCF converged after 27 iterations
Magnetization: 0.0000 μB (88.0000 up, 88.0000 down)
Absolute magnetization: 0.0000 μB (∫|ρ↑−ρ↓|, with the PAW one-centre terms)
E sigma→0 (E₀):  -61539.284257 eV

Our DFT code, spin-polarised r²SCAN+U with U in eV of Au 3.37, polymorph S6, a start without moments: last state (some lines and columns)
Crystal: 20 atoms, lattice volume = 325.858 Å³
SCF iter   1: dr2=1.02e2  M=0.000 μB ∫|m|=0.000 μB
SCF iter   2: dr2=2.31e1  M=0.000 μB ∫|m|=0.000 μB
SCF iter   7: dr2=1.14e-2  M=0.000 μB ∫|m|=0.000 μB
SCF iter  12: F=-61539.284256 eV  dr2=1.79e-6  M=0.000 μB ∫|m|=0.000 μB
SCF converged after 12 iterations
Magnetization: 0.0000 μB (88.0000 up, 88.0000 down)
Absolute magnetization: 0.0000 μB (∫|ρ↑−ρ↓|)
E sigma→0 (E₀):  -61539.284256 eV

Our DFT code, spin-polarised r²SCAN+U with U in eV of Au 3.36, polymorph S7, seeded moments: free atoms (some lines and columns)
Crystal: 40 atoms, lattice volume = 655.065 Å³
Starting moments: Σ|m| = 8 μB on 4 of 40 sites
SCF iter   1: F=-122801.637132 eV  dr2=3.37e2  M=4.026 μB ∫|m|=4.643 μB
SCF iter   2: F=-123044.842271 eV  dr2=6.61e1  M=0.000 μB ∫|m|=1.245 μB
SCF iter  11: F=-123078.550895 eV  dr2=8.59e-3  M=0.000 μB ∫|m|=0.067 μB
SCF iter  21: F=-123078.554006 eV  dr2=1.06e-9  M=0.000 μB ∫|m|=0.000 μB
SCF converged after 21 iterations
Magnetization: 0.0000 μB (176.0000 up, 176.0000 down)
Absolute magnetization: 0.0000 μB (∫|ρ↑−ρ↓|, with the PAW one-centre terms)
E sigma→0 (E₀):  -123078.554006 eV

Our DFT code, spin-polarised r²SCAN+U with U in eV of Au 3.36, polymorph S7, seeded moments: nominal charges (some lines and columns)
Crystal: 40 atoms, lattice volume = 655.065 Å³
Starting moments: Σ|m| = 7.6 μB on 4 of 40 sites
SCF iter   1: dr2=3.57e2  M=4.870 μB ∫|m|=5.868 μB
SCF iter   2: dr2=7.42e1  M=0.761 μB ∫|m|=2.787 μB
SCF iter  13: F=-123078.495012 eV  dr2=8.20e-2  M=0.000 μB ∫|m|=0.503 μB
SCF iter  24: F=-123078.554006 eV  dr2=3.42e-10  M=0.000 μB ∫|m|=0.000 μB
SCF converged after 24 iterations
Magnetization: 0.0000 μB (176.0000 up, 176.0000 down)
Absolute magnetization: 0.0000 μB (∫|ρ↑−ρ↓|, with the PAW one-centre terms)
E sigma→0 (E₀):  -123078.554006 eV

Our DFT code, spin-polarised r²SCAN+U with U in eV of Au 3.36, polymorph S7, a start without moments: last state (some lines and columns)
Crystal: 40 atoms, lattice volume = 655.065 Å³
SCF iter   1: dr2=2.89e2  M=-0.000 μB ∫|m|=0.000 μB
SCF iter   2: dr2=7.08e1  M=0.000 μB ∫|m|=0.000 μB
SCF iter   7: dr2=3.13e-1  M=0.000 μB ∫|m|=0.000 μB
SCF iter  13: F=-123078.554005 eV  dr2=3.66e-6  M=0.000 μB ∫|m|=0.000 μB
SCF converged after 13 iterations
Magnetization: 0.0000 μB (176.0000 up, 176.0000 down)
Absolute magnetization: 0.0000 μB (∫|ρ↑−ρ↓|, with the PAW one-centre terms)
E sigma→0 (E₀):  -123078.554005 eV

Our DFT code, spin-polarised r²SCAN+U with U in eV of Au 3.36, polymorph S8, seeded moments: free atoms (some lines and columns)
Crystal: 60 atoms, lattice volume = 980.156 Å³
Starting moments: Σ|m| = 12 μB on 6 of 60 sites
SCF iter   1: F=-184245.315969 eV  dr2=4.60e2  M=5.398 μB ∫|m|=6.779 μB
SCF iter   2: F=-184569.086287 eV  dr2=9.67e1  M=0.000 μB ∫|m|=1.846 μB
SCF iter  11: F=-184617.827095 eV  dr2=9.64e-3  M=0.000 μB ∫|m|=0.102 μB
SCF iter  21: F=-184617.830841 eV  dr2=1.15e-9  M=0.000 μB ∫|m|=0.000 μB
SCF converged after 21 iterations
Magnetization: 0.0000 μB (264.0000 up, 264.0000 down)
Absolute magnetization: 0.0000 μB (∫|ρ↑−ρ↓|, with the PAW one-centre terms)
E sigma→0 (E₀):  -184617.830841 eV

Our DFT code, spin-polarised r²SCAN+U with U in eV of Au 3.36, polymorph S8, seeded moments: nominal charges (some lines and columns)
Crystal: 60 atoms, lattice volume = 980.156 Å³
Starting moments: Σ|m| = 11.4 μB on 6 of 60 sites
SCF iter   1: dr2=4.79e2  M=6.468 μB ∫|m|=8.181 μB
SCF iter   2: dr2=1.20e2  M=1.532 μB ∫|m|=4.536 μB
SCF iter  13: F=-184617.674695 eV  dr2=2.86e-1  M=0.000 μB ∫|m|=0.632 μB
SCF iter  24: F=-184617.830841 eV  dr2=2.89e-9  M=0.000 μB ∫|m|=0.000 μB
SCF converged after 24 iterations
Magnetization: 0.0000 μB (264.0000 up, 264.0000 down)
Absolute magnetization: 0.0001 μB (∫|ρ↑−ρ↓|, with the PAW one-centre terms)
E sigma→0 (E₀):  -184617.830841 eV

Our DFT code, spin-polarised r²SCAN+U with U in eV of Au 3.36, polymorph S8, a start without moments: last state (some lines and columns)
Crystal: 60 atoms, lattice volume = 980.156 Å³
SCF iter   1: dr2=3.61e2  M=0.000 μB ∫|m|=0.000 μB
SCF iter   2: dr2=1.04e2  M=0.000 μB ∫|m|=0.000 μB
SCF iter   7: dr2=3.45e-1  M=0.000 μB ∫|m|=0.000 μB
SCF iter  13: F=-184617.830825 eV  dr2=2.90e-5  M=0.000 μB ∫|m|=0.000 μB
SCF converged after 13 iterations
Magnetization: 0.0000 μB (264.0000 up, 264.0000 down)
Absolute magnetization: 0.0000 μB (∫|ρ↑−ρ↓|, with the PAW one-centre terms)
E sigma→0 (E₀):  -184617.830825 eV
